# Phonons of MnSO3 in DFT: Mn3Sn2SO9

Calculated with VASP (r²SCAN+rVV10) and phonopy.

## The displacements

| Run | Atom | Displacement (Å) | Energy above the undisplaced cell (meV) | Restoring force over displacement (eV/Å²) | Electronic steps |
| --- | --- | --- | --- | --- | --- |
| 1 | O 1 | 0.0105 0.0170 0.0000 | 2.43 | 12.211 | 21 |
| 2 | O 1 | 0.0095 −0.0025 0.0174 | 8.87 | 44.463 | 21 |
| 3 | O 1 | 0.0129 −0.0153 0.0001 | 2.82 | 13.663 | 21 |
| 4 | O 3 | 0.0105 0.0170 0.0000 | 3.23 | 15.859 | 21 |
| 5 | O 3 | 0.0095 −0.0025 0.0174 | 2.74 | 13.648 | 21 |
| 6 | O 3 | 0.0129 −0.0153 0.0001 | 6.28 | 30.974 | 21 |
| 7 | O 5 | 0.0105 0.0170 0.0000 | 4.33 | 21.411 | 21 |
| 8 | O 5 | 0.0095 −0.0025 0.0174 | 3.55 | 18.429 | 21 |
| 9 | O 5 | 0.0129 −0.0153 0.0001 | 1.74 | 8.670 | 21 |
| 10 | O 7 | 0.0105 0.0170 0.0000 | 5.23 | 26.096 | 21 |
| 11 | O 7 | 0.0095 −0.0025 0.0174 | 5.17 | 25.926 | 21 |
| 12 | O 7 | 0.0129 −0.0153 0.0001 | 3.41 | 17.133 | 21 |
| 13 | O 9 | 0.0105 0.0170 0.0000 | 1.96 | 9.861 | 21 |
| 14 | O 9 | 0.0095 −0.0025 0.0174 | 2.85 | 14.226 | 21 |
| 15 | O 9 | 0.0129 −0.0153 0.0001 | 6.24 | 31.030 | 21 |
| 16 | O 11 | 0.0105 0.0170 0.0000 | 4.33 | 21.623 | 21 |
| 17 | O 11 | 0.0095 −0.0025 0.0174 | 5.34 | 27.360 | 21 |
| 18 | O 11 | 0.0129 −0.0153 0.0001 | 8.86 | 45.343 | 21 |
| 19 | O 13 | 0.0105 0.0170 0.0000 | 2.04 | 10.407 | 21 |
| 20 | O 13 | 0.0095 −0.0025 0.0174 | 5.68 | 27.618 | 21 |
| 21 | O 13 | 0.0129 −0.0153 0.0001 | 1.92 | 9.160 | 21 |
| 22 | O 15 | 0.0105 0.0170 0.0000 | 10.33 | 52.791 | 21 |
| 23 | O 15 | 0.0095 −0.0025 0.0174 | 1.85 | 9.115 | 21 |
| 24 | O 15 | 0.0129 −0.0153 0.0001 | 2.21 | 10.848 | 21 |
| 25 | O 17 | 0.0105 0.0170 0.0000 | 4.47 | 22.515 | 23 |
| 26 | O 17 | 0.0095 −0.0025 0.0174 | 3.96 | 19.152 | 21 |
| 27 | O 17 | 0.0129 −0.0153 0.0001 | 7.05 | 34.274 | 21 |
| 28 | O 19 | 0.0105 0.0170 0.0000 | 7.61 | 38.848 | 21 |
| 29 | O 19 | 0.0095 −0.0025 0.0174 | 3.56 | 17.571 | 24 |
| 30 | O 19 | 0.0129 −0.0153 0.0001 | 2.63 | 12.816 | 21 |
| 31 | O 21 | 0.0105 0.0170 0.0000 | 4.77 | 24.144 | 21 |
| 32 | O 21 | 0.0095 −0.0025 0.0174 | 4.96 | 25.293 | 21 |
| 33 | O 21 | 0.0129 −0.0153 0.0001 | 3.68 | 19.037 | 21 |
| 34 | O 23 | 0.0105 0.0170 0.0000 | 5.90 | 29.346 | 21 |
| 35 | O 23 | 0.0095 −0.0025 0.0174 | 3.20 | 16.318 | 21 |
| 36 | O 23 | 0.0129 −0.0153 0.0001 | 5.24 | 26.600 | 21 |
| 37 | S 25 | 0.0105 0.0170 0.0000 | 13.97 | 69.912 | 21 |
| 38 | S 25 | 0.0095 −0.0025 0.0174 | 14.45 | 72.466 | 21 |
| 39 | S 25 | 0.0129 −0.0153 0.0001 | 16.25 | 80.418 | 21 |
| 40 | S 27 | 0.0105 0.0170 0.0000 | 14.95 | 74.689 | 21 |
| 41 | S 27 | 0.0095 −0.0025 0.0174 | 14.40 | 71.454 | 21 |
| 42 | S 27 | 0.0129 −0.0153 0.0001 | 14.76 | 74.241 | 21 |
| 43 | S 29 | 0.0105 0.0170 0.0000 | 16.73 | 83.192 | 21 |
| 44 | S 29 | 0.0095 −0.0025 0.0174 | 13.33 | 66.033 | 21 |
| 45 | S 29 | 0.0129 −0.0153 0.0001 | 14.15 | 70.896 | 21 |
| 46 | S 31 | 0.0105 0.0170 0.0000 | 1.42 | 7.104 | 23 |
| 47 | S 31 | 0.0095 −0.0025 0.0174 | 1.74 | 8.787 | 21 |
| 48 | S 31 | 0.0129 −0.0153 0.0001 | 1.28 | 6.300 | 21 |
| 49 | Mn 33 | 0.0105 0.0170 0.0000 | 1.75 | 8.378 | 21 |
| 50 | Mn 33 | 0.0095 −0.0025 0.0174 | 1.47 | 7.767 | 21 |
| 51 | Mn 33 | 0.0129 −0.0153 0.0001 | 0.73 | 4.561 | 21 |
| 52 | Mn 35 | 0.0105 0.0170 0.0000 | 1.94 | 9.672 | 23 |
| 53 | Mn 35 | 0.0095 −0.0025 0.0174 | 1.89 | 9.318 | 21 |
| 54 | Mn 35 | 0.0129 −0.0153 0.0001 | 1.38 | 6.984 | 21 |
| 55 | Mn 37 | 0.0105 0.0170 0.0000 | 2.13 | 9.788 | 21 |
| 56 | Mn 37 | 0.0095 −0.0025 0.0174 | 0.82 | 3.581 | 21 |
| 57 | Mn 37 | 0.0129 −0.0153 0.0001 | 1.16 | 5.769 | 21 |
| 58 | Mn 39 | 0.0105 0.0170 0.0000 | 1.72 | 8.218 | 21 |
| 59 | Mn 39 | 0.0095 −0.0025 0.0174 | 1.46 | 7.351 | 21 |
| 60 | Mn 39 | 0.0129 −0.0153 0.0001 | 1.13 | 6.073 | 21 |
| 61 | O 1 | −0.0105 −0.0170 −0.0000 | 2.46 | 12.213 | 21 |
| 62 | O 1 | −0.0095 0.0025 −0.0174 | 7.82 | 39.089 | 21 |
| 63 | O 1 | −0.0129 0.0153 −0.0001 | 2.62 | 13.529 | 21 |
| 64 | O 3 | −0.0105 −0.0170 −0.0000 | 3.15 | 16.077 | 21 |
| 65 | O 3 | −0.0095 0.0025 −0.0174 | 2.69 | 13.519 | 21 |
| 66 | O 3 | −0.0129 0.0153 −0.0001 | 6.48 | 32.815 | 21 |
| 67 | O 5 | −0.0105 −0.0170 −0.0000 | 4.26 | 21.505 | 21 |
| 68 | O 5 | −0.0095 0.0025 −0.0174 | 3.76 | 18.141 | 21 |
| 69 | O 5 | −0.0129 0.0153 −0.0001 | 1.68 | 8.484 | 21 |
| 70 | O 7 | −0.0105 −0.0170 −0.0000 | 5.47 | 27.356 | 21 |
| 71 | O 7 | −0.0095 0.0025 −0.0174 | 5.36 | 26.710 | 21 |
| 72 | O 7 | −0.0129 0.0153 −0.0001 | 3.39 | 16.834 | 21 |
| 73 | O 9 | −0.0105 −0.0170 −0.0000 | 1.97 | 9.809 | 21 |
| 74 | O 9 | −0.0095 0.0025 −0.0174 | 2.83 | 14.256 | 21 |
| 75 | O 9 | −0.0129 0.0153 −0.0001 | 6.76 | 34.080 | 21 |
| 76 | O 11 | −0.0105 −0.0170 −0.0000 | 4.45 | 22.250 | 21 |
| 77 | O 11 | −0.0095 0.0025 −0.0174 | 5.31 | 25.891 | 21 |
| 78 | O 11 | −0.0129 0.0153 −0.0001 | 8.44 | 41.207 | 21 |
| 79 | O 13 | −0.0105 −0.0170 −0.0000 | 2.14 | 10.532 | 21 |
| 80 | O 13 | −0.0095 0.0025 −0.0174 | 5.78 | 29.763 | 21 |
| 81 | O 13 | −0.0129 0.0153 −0.0001 | 1.79 | 9.418 | 21 |
| 82 | O 15 | −0.0105 −0.0170 −0.0000 | 9.67 | 47.220 | 21 |
| 83 | O 15 | −0.0095 0.0025 −0.0174 | 1.77 | 9.021 | 21 |
| 84 | O 15 | −0.0129 0.0153 −0.0001 | 2.07 | 10.523 | 21 |
| 85 | O 17 | −0.0105 −0.0170 −0.0000 | 4.45 | 22.074 | 21 |
| 86 | O 17 | −0.0095 0.0025 −0.0174 | 3.80 | 19.629 | 21 |
| 87 | O 17 | −0.0129 0.0153 −0.0001 | 7.51 | 38.627 | 23 |
| 88 | O 19 | −0.0105 −0.0170 −0.0000 | 7.06 | 34.504 | 21 |
| 89 | O 19 | −0.0095 0.0025 −0.0174 | 3.47 | 17.556 | 21 |
| 90 | O 19 | −0.0129 0.0153 −0.0001 | 2.48 | 12.757 | 23 |
| 91 | O 21 | −0.0105 −0.0170 −0.0000 | 4.74 | 23.419 | 21 |
| 92 | O 21 | −0.0095 0.0025 −0.0174 | 4.93 | 24.160 | 21 |
| 93 | O 21 | −0.0129 0.0153 −0.0001 | 3.79 | 18.353 | 21 |
| 94 | O 23 | −0.0105 −0.0170 −0.0000 | 6.21 | 31.164 | 21 |
| 95 | O 23 | −0.0095 0.0025 −0.0174 | 3.32 | 16.240 | 21 |
| 96 | O 23 | −0.0129 0.0153 −0.0001 | 5.12 | 25.186 | 21 |
| 97 | S 25 | −0.0105 −0.0170 −0.0000 | 14.68 | 73.381 | 21 |
| 98 | S 25 | −0.0095 0.0025 −0.0174 | 14.45 | 72.081 | 21 |
| 99 | S 25 | −0.0129 0.0153 −0.0001 | 16.36 | 82.670 | 21 |
| 100 | S 27 | −0.0105 −0.0170 −0.0000 | 14.91 | 74.622 | 21 |
| 101 | S 27 | −0.0095 0.0025 −0.0174 | 14.20 | 71.523 | 21 |
| 102 | S 27 | −0.0129 0.0153 −0.0001 | 14.25 | 70.896 | 21 |
| 103 | S 29 | −0.0105 −0.0170 −0.0000 | 17.31 | 87.154 | 21 |
| 104 | S 29 | −0.0095 0.0025 −0.0174 | 14.20 | 71.706 | 21 |
| 105 | S 29 | −0.0129 0.0153 −0.0001 | 13.91 | 69.440 | 21 |
| 106 | S 31 | −0.0105 −0.0170 −0.0000 | 1.42 | 7.089 | 21 |
| 107 | S 31 | −0.0095 0.0025 −0.0174 | 1.76 | 8.649 | 21 |
| 108 | S 31 | −0.0129 0.0153 −0.0001 | 1.29 | 6.483 | 21 |
| 109 | Mn 33 | −0.0105 −0.0170 −0.0000 | 1.59 | 8.400 | 21 |
| 110 | Mn 33 | −0.0095 0.0025 −0.0174 | 1.69 | 8.272 | 21 |
| 111 | Mn 33 | −0.0129 0.0153 −0.0001 | 1.07 | 4.423 | 21 |
| 112 | Mn 35 | −0.0105 −0.0170 −0.0000 | 1.88 | 9.411 | 21 |
| 113 | Mn 35 | −0.0095 0.0025 −0.0174 | 2.00 | 9.528 | 21 |
| 114 | Mn 35 | −0.0129 0.0153 −0.0001 | 1.57 | 7.280 | 21 |
| 115 | Mn 37 | −0.0105 −0.0170 −0.0000 | 1.85 | 10.285 | 21 |
| 116 | Mn 37 | −0.0095 0.0025 −0.0174 | 0.71 | 4.147 | 21 |
| 117 | Mn 37 | −0.0129 0.0153 −0.0001 | 1.04 | 5.429 | 21 |
| 118 | Mn 39 | −0.0105 −0.0170 −0.0000 | 1.65 | 8.613 | 21 |
| 119 | Mn 39 | −0.0095 0.0025 −0.0174 | 1.46 | 7.528 | 23 |
| 120 | Mn 39 | −0.0129 0.0153 −0.0001 | 1.28 | 5.917 | 21 |

## The run that the report quotes

```
DAV:  15    -0.395020684838E+03   -0.10215E-05   -0.35432E-03 23072   0.577E-01    0.795E-02
DAV:  16    -0.395020796721E+03   -0.11188E-03   -0.71224E-04 22400   0.182E-01    0.601E-02
DAV:  17    -0.395020839053E+03   -0.42332E-04   -0.25426E-04 22816   0.981E-02    0.246E-02
DAV:  18    -0.395020815429E+03    0.23624E-04   -0.51057E-05 20496   0.819E-02    0.123E-02
DAV:  19    -0.395020827429E+03   -0.12000E-04   -0.61248E-06 14224   0.284E-02    0.583E-03
DAV:  20    -0.395020840046E+03   -0.12617E-04   -0.85966E-06 14720   0.200E-02    0.429E-03
DAV:  21    -0.395020840081E+03   -0.34910E-07   -0.11221E-06 10640   0.166E-02
   1 F= -.39502084E+03 E0= -.39502084E+03  d E =-.481897E-18  mag=    40.0000
```

```
  FREE ENERGIE OF THE ION-ELECTRON SYSTEM (eV)
  ---------------------------------------------------
  free  energy   TOTEN  =      -395.02084008 eV

  energy  without entropy=     -395.02084008  energy(sigma->0) =     -395.02084008
 POSITION                                       TOTAL-FORCE (eV/Angst)
 -----------------------------------------------------------------------------------
      5.64060     -1.51663      3.98505        -0.097687     -0.135150      0.006459
     10.61411     -1.52179      4.00905         0.007233      0.001185      0.000615
     10.06645      1.28363      4.08079         0.002055      0.009917      0.005957
      5.09293      1.28879      4.05680        -0.008724      0.000555     -0.003508
     11.15923      2.22798      7.34166        -0.014430      0.006774     -0.002248
      6.18571      2.23313      7.31767         0.000205      0.006422      0.008193
      7.13889     -2.89411      2.03275         0.000423      0.003218      0.001185
      6.36842      3.94604      2.01599         0.001589     -0.000885     -0.003169
      7.62303     -2.25872      5.16977        -0.185366     -0.098646      0.019345
      6.85255      4.58143      5.15302         0.021901     -0.008253      0.003703
      8.90046     -4.21413      3.64749         0.004921     -0.009274      0.001357
      8.12999      2.62603      3.63073         0.009267      0.012366      0.007532
      9.05695     -5.39357      5.73931        -0.005145      0.002120     -0.006126
      8.28648      1.44659      5.72256         0.011316      0.027497     -0.010928
      5.43066     -2.90460      5.91051        -0.472262     -0.699420      0.296289
     10.40418     -2.90975      5.93450         0.011581      0.008693     -0.005376
      1.85268      1.63086      1.33896        -0.009990      0.012765      0.002950
      6.82620      1.62570      1.36296        -0.002439      0.012484     -0.008020
      2.96548      0.20986      3.66804        -0.004479     -0.003624     -0.000332
      7.93900      0.20471      3.69203         0.013562      0.019764     -0.004271
      5.58510     -4.03911      0.66262         0.006043      0.001483      0.001229
      4.81463      2.80104      0.64586         0.013046      0.011316     -0.003250
     11.13460     -0.61955      6.20196         0.006480     -0.002049     -0.000848
      6.16108     -0.61439      6.17797        -0.061980     -0.512879     -0.249852
      3.64291      1.41367      4.24723         0.014509      0.009856      0.003611
      8.61643      1.40851      4.27122        -0.027857     -0.046352     -0.001406
      7.02623     -3.89196      0.97482         0.001630     -0.015217     -0.005191
      6.25576      2.94820      0.95806        -0.008641     -0.012676      0.015828
      6.19257     -1.83143      5.34297         0.915220      1.485472     -0.054930
     11.17657     -1.81955      5.36698        -0.026371      0.002635      0.006737
      9.38657     -0.74793      1.09019         0.003720     -0.008929     -0.012039
      4.41305     -0.74277      1.06620         0.007746     -0.005351      0.012468
      8.70234     -2.13803      3.21021        -0.012279     -0.004252      0.019954
      3.72882     -2.13287      3.18622        -0.002935      0.010994     -0.025048
      6.85712     -6.69000      2.65469         0.007970      0.002582     -0.005198
      6.08665      0.15015      2.63794         0.000223     -0.002024      0.011293
      8.63881     -3.44980      6.82865         0.000260      0.011821     -0.009665
      7.86834      3.39035      6.81189        -0.083943     -0.041420      0.042076
     12.62838      0.14900      7.46643         0.009001     -0.003161     -0.007073
      7.65487      0.15415      7.44243        -0.045373     -0.050358     -0.048304
 -----------------------------------------------------------------------------------
    total drift:                               -0.004980     -0.002197     -0.011055
```

## Frequencies at the wave vectors that the supercell holds, in THz

(0.500, 0.500, 0.500): 0.95 1.65 1.86 2.09 2.41 2.63 2.97 3.39 3.57 3.64 3.76 4.17 4.30 4.41 4.81 4.95 5.08 5.47 5.57 5.66 6.14 6.39 6.42 6.64 6.93 7.38 7.73 7.96 8.28 8.56 8.70 9.10 9.42 12.54 13.13 13.30 14.23 14.52 15.17 17.40 17.59 17.84 18.03 18.36 18.54 18.99 19.06 20.05 29.12 29.39 29.83 30.56 30.77 31.65 33.11 33.66 34.57 35.13 35.88 36.51

Further known sources of error: the phonons' missing dipole–dipole term.
